# The linear electro-optic effect: Mg3Ga2B4O12, polymorph F2

The nominal charges in Mg3Ga2B4O12 are Mg +2, Ga +3, B +3 and O -2.

The state of this polymorph that was run is F2-1.

The modes are from r²SCAN+rVV10, and the response to a field from r²SCAN, in our DFT code.

A field changes the inverse of ε∞ by r times the field, which is the linear electro-optic effect. In a field too fast for the crystal to change its shape, r has two parts. The electrons' is −4d/n⁴ along a principal axis, from the second-harmonic tensor d that was calculated with the piezoelectricity. In pm/V, with the light's pairs xx, yy, zz, yz, xz and xy as rows and the field along x, y and z as columns, it is:

```
 0.008  -0.017  -0.018
-0.006   0.017  -0.019
 0.000   0.000   0.052
-0.001  -0.020   0.000
-0.020  -0.001   0.000
-0.017  -0.006   0.000
```

The ions' part comes from modes that both carry a dipole p and have a Raman tensor R. A field E moves the mode by p·E/ω², which changes ε∞ by 4πR/V times that. The dipoles and tensors are those calculated for the infrared and Raman spectra. Each mode gives the following to r₃₃, the largest entry of the whole, and to its own largest entry, in pm/V:

| cm⁻¹ | Symmetry | Size of p (e/√amu) | Size of R (Å²/√amu) | To r₃₃ | Its largest |
| --- | --- | --- | --- | --- | --- |
| 127.3 | A | 0.1920 | 0.019 | 0.0000 | 0.0098 |
| 127.7 | A | 0.1904 | 0.023 | 0.0000 | 0.0109 |
| 141.6 | A | 0.0336 | 0.166 | 0.0002 | 0.0130 |
| 144.0 | A | 0.0351 | 0.162 | -0.0001 | 0.0109 |
| 160.5 | A | 0.0982 | 0.054 | -0.0029 | 0.0046 |
| 161.6 | A | 0.0976 | 0.084 | -0.0008 | 0.0100 |
| 165.0 | A | 0.1019 | 0.061 | -0.0008 | 0.0065 |
| 167.5 | A | 0.1732 | 0.108 | -0.0074 | 0.0261 |
| 171.2 | A | 0.0856 | 0.059 | 0.0034 | 0.0047 |
| 173.0 | A | 0.0794 | 0.104 | 0.0039 | 0.0108 |
| 176.6 | A | 0.1498 | 0.085 | 0.0037 | 0.0118 |
| 182.3 | A | 0.1883 | 0.063 | -0.0205 | 0.0205 |
| 186.2 | A | 0.0957 | 0.050 | 0.0062 | 0.0062 |
| 186.8 | A | 0.0560 | 0.048 | 0.0004 | 0.0034 |
| 188.9 | A | 0.2576 | 0.049 | 0.0152 | 0.0152 |
| 203.8 | A | 0.1109 | 0.081 | 0.0001 | 0.0067 |
| 208.0 | A | 0.1047 | 0.059 | -0.0001 | 0.0051 |
| 209.8 | A | 0.1741 | 0.092 | -0.0043 | 0.0107 |
| 213.3 | A | 0.2811 | 0.117 | -0.0335 | 0.0335 |
| 218.8 | A | 0.2008 | 0.164 | -0.0269 | 0.0269 |
| 223.3 | A | 0.0817 | 0.127 | -0.0004 | 0.0047 |
| 226.7 | A | 0.1540 | 0.174 | 0.0206 | 0.0235 |
| 229.4 | A | 0.4842 | 0.060 | -0.0047 | 0.0204 |
| 232.3 | A | 0.0419 | 0.149 | 0.0000 | 0.0063 |
| 232.6 | A | 0.2086 | 0.152 | 0.0065 | 0.0223 |
| 235.1 | A | 0.2044 | 0.082 | 0.0005 | 0.0115 |
| 237.7 | A | 0.0842 | 0.087 | -0.0006 | 0.0046 |
| 240.8 | A | 0.1465 | 0.095 | -0.0005 | 0.0052 |
| 245.4 | A | 0.2112 | 0.143 | 0.0014 | 0.0132 |
| 247.5 | A | 0.3977 | 0.093 | -0.0032 | 0.0131 |
| 250.9 | A | 0.2000 | 0.125 | 0.0063 | 0.0113 |
| 252.8 | A | 0.7547 | 0.162 | 0.0415 | 0.0601 |
| 256.6 | A | 0.3739 | 0.191 | -0.0024 | 0.0274 |
| 257.8 | A | 0.5841 | 0.222 | 0.0101 | 0.0487 |
| 259.2 | A | 0.8140 | 0.171 | 0.0079 | 0.0559 |
| 263.7 | A | 0.7342 | 0.179 | -0.0045 | 0.0681 |
| 265.1 | A | 0.5661 | 0.209 | 0.0136 | 0.0617 |
| 272.9 | A | 0.3527 | 0.152 | 0.0102 | 0.0321 |
| 273.2 | A | 1.0561 | 0.100 | 0.0253 | 0.0607 |
| 278.2 | A | 0.2836 | 0.197 | 0.0003 | 0.0194 |
| 279.2 | A | 0.3688 | 0.169 | 0.0073 | 0.0130 |
| 283.1 | A | 0.2741 | 0.217 | 0.0100 | 0.0238 |
| 288.7 | A | 0.3657 | 0.130 | -0.0035 | 0.0232 |
| 290.5 | A | 0.1911 | 0.056 | 0.0044 | 0.0044 |
| 293.8 | A | 0.5849 | 0.123 | 0.0039 | 0.0221 |
| 299.6 | A | 0.3783 | 0.160 | 0.0000 | 0.0156 |
| 301.4 | A | 0.2954 | 0.140 | 0.0001 | 0.0131 |
| 302.9 | A | 0.1751 | 0.131 | -0.0002 | 0.0063 |
| 304.6 | A | 0.3082 | 0.158 | 0.0011 | 0.0238 |
| 305.4 | A | 0.0942 | 0.113 | -0.0012 | 0.0033 |
| 307.3 | A | 0.0862 | 0.311 | 0.0002 | 0.0105 |
| 309.1 | A | 0.3056 | 0.116 | -0.0004 | 0.0119 |
| 318.7 | A | 0.2124 | 0.202 | 0.0010 | 0.0110 |
| 319.9 | A | 0.3177 | 0.283 | 0.0007 | 0.0311 |
| 324.6 | A | 0.2195 | 0.056 | 0.0002 | 0.0036 |
| 324.7 | A | 0.2499 | 0.209 | 0.0026 | 0.0219 |
| 330.0 | A | 0.3461 | 0.162 | -0.0002 | 0.0220 |
| 333.2 | A | 0.1017 | 0.108 | -0.0002 | 0.0037 |
| 333.7 | A | 0.0850 | 0.132 | 0.0003 | 0.0045 |
| 336.3 | A | 0.2607 | 0.170 | 0.0028 | 0.0179 |
| 336.9 | A | 0.3382 | 0.221 | -0.0115 | 0.0264 |
| 338.4 | A | 0.3078 | 0.214 | 0.0005 | 0.0217 |
| 340.6 | A | 0.0670 | 0.086 | 0.0001 | 0.0016 |
| 341.9 | A | 0.3741 | 0.132 | -0.0063 | 0.0142 |
| 346.3 | A | 0.1856 | 0.179 | -0.0093 | 0.0118 |
| 352.9 | A | 0.2259 | 0.071 | -0.0006 | 0.0058 |
| 354.7 | A | 0.1952 | 0.152 | -0.0123 | 0.0123 |
| 360.7 | A | 0.1641 | 0.149 | -0.0019 | 0.0057 |
| 361.5 | A | 0.1697 | 0.054 | -0.0001 | 0.0020 |
| 364.6 | A | 0.2302 | 0.141 | -0.0013 | 0.0075 |
| 366.4 | A | 0.2395 | 0.224 | 0.0069 | 0.0160 |
| 367.9 | A | 0.2886 | 0.128 | -0.0058 | 0.0076 |
| 369.9 | A | 0.2748 | 0.186 | -0.0046 | 0.0136 |
| 371.6 | A | 0.5001 | 0.070 | -0.0002 | 0.0074 |
| 375.8 | A | 0.5440 | 0.190 | 0.0026 | 0.0178 |
| 378.7 | A | 0.5247 | 0.182 | 0.0012 | 0.0190 |
| 384.1 | A | 0.9719 | 0.213 | 0.0022 | 0.0354 |
| 387.0 | A | 0.7222 | 0.235 | -0.0022 | 0.0314 |
| 387.9 | A | 0.3619 | 0.714 | -0.0228 | 0.0741 |
| 394.0 | A | 0.1682 | 0.385 | 0.0015 | 0.0118 |
| 395.3 | A | 0.1216 | 0.313 | -0.0048 | 0.0067 |
| 398.4 | A | 0.5331 | 0.112 | -0.0019 | 0.0137 |
| 402.8 | A | 0.5945 | 0.273 | 0.0103 | 0.0292 |
| 404.8 | A | 0.4102 | 0.332 | -0.0020 | 0.0240 |
| 406.9 | A | 0.4750 | 0.140 | -0.0089 | 0.0188 |
| 410.6 | A | 0.7218 | 0.271 | 0.0057 | 0.0442 |
| 412.2 | A | 0.4250 | 0.211 | 0.0007 | 0.0194 |
| 415.8 | A | 0.6548 | 0.202 | 0.0002 | 0.0294 |
| 418.7 | A | 0.5731 | 0.099 | -0.0015 | 0.0109 |
| 421.7 | A | 0.2590 | 0.070 | -0.0005 | 0.0040 |
| 422.2 | A | 0.8403 | 0.190 | -0.0002 | 0.0293 |
| 422.4 | A | 0.2171 | 0.101 | -0.0001 | 0.0041 |
| 428.2 | A | 1.0065 | 0.158 | -0.0013 | 0.0256 |
| 431.4 | A | 0.6419 | 0.122 | 0.0000 | 0.0197 |
| 438.5 | A | 0.5262 | 0.158 | -0.0002 | 0.0172 |
| 440.9 | A | 0.3809 | 0.130 | 0.0003 | 0.0088 |
| 446.3 | A | 0.1718 | 0.114 | -0.0004 | 0.0036 |
| 448.1 | A | 0.2865 | 0.117 | -0.0048 | 0.0048 |
| 448.7 | A | 0.3346 | 0.074 | -0.0006 | 0.0043 |
| 450.2 | A | 0.1678 | 0.061 | 0.0006 | 0.0020 |
| 454.0 | A | 0.1635 | 0.269 | 0.0010 | 0.0111 |
| 455.5 | A | 0.1935 | 0.107 | -0.0015 | 0.0033 |
| 457.4 | A | 0.2910 | 0.444 | 0.0099 | 0.0192 |
| 458.6 | A | 0.3861 | 0.105 | -0.0116 | 0.0116 |
| 461.6 | A | 0.2902 | 0.115 | 0.0051 | 0.0064 |
| 463.9 | A | 0.3504 | 0.378 | 0.0243 | 0.0243 |
| 465.9 | A | 0.0750 | 0.061 | -0.0008 | 0.0008 |
| 468.0 | A | 0.1181 | 0.028 | 0.0000 | 0.0005 |
| 471.6 | A | 0.1745 | 0.372 | -0.0098 | 0.0098 |
| 479.6 | A | 0.1893 | 0.357 | 0.0154 | 0.0154 |
| 501.9 | A | 0.2275 | 0.313 | -0.0160 | 0.0160 |
| 507.4 | A | 0.1428 | 0.116 | 0.0001 | 0.0022 |
| 508.3 | A | 0.0453 | 0.235 | 0.0000 | 0.0012 |
| 510.9 | A | 0.0507 | 0.472 | 0.0028 | 0.0030 |
| 628.1 | A | 0.0426 | 0.055 | 0.0000 | 0.0002 |
| 632.3 | A | 0.0550 | 0.049 | -0.0001 | 0.0002 |
| 637.2 | A | 0.0349 | 0.252 | -0.0003 | 0.0006 |
| 641.3 | A | 0.0652 | 0.063 | 0.0002 | 0.0004 |
| 645.4 | A | 0.0601 | 0.445 | 0.0002 | 0.0021 |
| 647.1 | A | 0.0336 | 0.527 | 0.0009 | 0.0012 |
| 649.8 | A | 0.0657 | 0.287 | -0.0004 | 0.0015 |
| 651.4 | A | 0.1076 | 0.220 | -0.0010 | 0.0016 |
| 654.0 | A | 0.1208 | 0.238 | -0.0008 | 0.0020 |
| 658.9 | A | 0.0810 | 0.428 | -0.0018 | 0.0022 |
| 662.4 | A | 0.1415 | 0.114 | 0.0000 | 0.0013 |
| 663.7 | A | 0.1122 | 0.203 | 0.0000 | 0.0016 |
| 664.5 | A | 0.0851 | 0.181 | -0.0003 | 0.0009 |
| 666.6 | A | 0.0923 | 0.881 | 0.0047 | 0.0059 |
| 668.3 | A | 0.1770 | 0.499 | -0.0013 | 0.0065 |
| 669.6 | A | 0.2557 | 0.702 | -0.0010 | 0.0164 |
| 671.7 | A | 0.1033 | 0.184 | 0.0002 | 0.0018 |
| 672.8 | A | 0.3521 | 0.233 | 0.0015 | 0.0063 |
| 673.1 | A | 0.1759 | 0.263 | 0.0010 | 0.0040 |
| 675.6 | A | 0.2397 | 0.310 | -0.0008 | 0.0071 |
| 677.4 | A | 0.2327 | 0.169 | 0.0002 | 0.0033 |
| 680.7 | A | 0.1900 | 0.307 | 0.0008 | 0.0034 |
| 689.1 | A | 0.6634 | 0.112 | 0.0003 | 0.0041 |
| 692.4 | A | 0.6075 | 0.067 | 0.0000 | 0.0024 |
| 700.7 | A | 2.0435 | 0.087 | 0.0161 | 0.0161 |
| 706.3 | A | 0.0832 | 0.049 | 0.0000 | 0.0003 |
| 706.6 | A | 0.0366 | 0.169 | 0.0000 | 0.0005 |
| 727.2 | A | 0.0600 | 0.070 | 0.0000 | 0.0003 |
| 728.7 | A | 0.0577 | 0.093 | 0.0000 | 0.0003 |
| 736.5 | A | 0.0615 | 0.081 | 0.0000 | 0.0002 |
| 737.6 | A | 0.0551 | 0.076 | 0.0000 | 0.0002 |
| 756.1 | A | 0.0637 | 0.195 | -0.0006 | 0.0009 |
| 784.2 | A | 0.0295 | 0.368 | 0.0003 | 0.0007 |
| 785.4 | A | 0.0090 | 0.226 | 0.0000 | 0.0001 |
| 785.8 | A | 0.0696 | 0.025 | 0.0000 | 0.0001 |
| 810.8 | A | 0.0166 | 0.071 | -0.0001 | 0.0001 |
| 918.0 | A | 0.0906 | 0.184 | -0.0005 | 0.0008 |
| 919.1 | A | 0.1805 | 0.104 | -0.0001 | 0.0008 |
| 921.2 | A | 0.2071 | 0.814 | -0.0098 | 0.0098 |
| 932.9 | A | 0.0404 | 1.054 | 0.0021 | 0.0021 |
| 934.8 | A | 0.2171 | 1.047 | 0.0041 | 0.0087 |
| 935.7 | A | 0.1576 | 1.345 | 0.0065 | 0.0083 |
| 936.2 | A | 0.1168 | 0.371 | 0.0005 | 0.0019 |
| 941.8 | A | 0.1355 | 0.343 | -0.0008 | 0.0032 |
| 945.1 | A | 0.1070 | 0.126 | 0.0000 | 0.0005 |
| 946.8 | A | 0.1395 | 0.116 | -0.0001 | 0.0010 |
| 947.5 | A | 0.1102 | 0.222 | -0.0001 | 0.0010 |
| 957.6 | A | 0.1428 | 0.269 | -0.0003 | 0.0021 |
| 1167.3 | A | 1.3916 | 0.470 | 0.0000 | 0.0141 |
| 1171.6 | A | 1.4031 | 0.491 | 0.0001 | 0.0139 |
| 1189.8 | A | 1.2545 | 0.295 | 0.0000 | 0.0074 |
| 1194.0 | A | 1.4531 | 0.310 | 0.0000 | 0.0097 |
| 1206.2 | A | 1.2515 | 0.699 | 0.0000 | 0.0183 |
| 1215.2 | A | 2.1999 | 0.476 | 0.0000 | 0.0238 |
| 1216.4 | A | 1.0402 | 0.404 | 0.0000 | 0.0088 |
| 1225.9 | A | 2.0199 | 0.085 | 0.0000 | 0.0047 |
| 1227.9 | A | 1.3049 | 0.492 | -0.0001 | 0.0152 |
| 1234.3 | A | 0.7403 | 0.524 | 0.0002 | 0.0074 |
| 1262.1 | A | 0.9766 | 0.393 | 0.0000 | 0.0135 |
| 1267.4 | A | 0.4427 | 0.428 | -0.0008 | 0.0031 |
| 1272.2 | A | 1.2325 | 0.443 | -0.0001 | 0.0135 |
| 1279.0 | A | 1.2153 | 0.292 | -0.0001 | 0.0073 |
| 1303.1 | A | 1.3662 | 0.239 | 0.0000 | 0.0067 |
| 1306.7 | A | 0.1472 | 0.669 | 0.0007 | 0.0016 |
| 1311.9 | A | 0.6038 | 0.328 | 0.0000 | 0.0039 |
| 1312.2 | A | 0.4102 | 0.569 | 0.0001 | 0.0040 |
| 1320.4 | A | 0.5455 | 0.274 | 0.0001 | 0.0040 |
| 1328.1 | A | 0.0634 | 0.504 | 0.0002 | 0.0006 |
| 1360.0 | A | 0.1921 | 0.923 | -0.0003 | 0.0035 |
| 1364.0 | A | 0.2548 | 0.657 | 0.0000 | 0.0038 |
| 1368.1 | A | 0.4476 | 0.602 | 0.0000 | 0.0054 |
| 1375.6 | A | 0.8605 | 0.145 | 0.0000 | 0.0023 |

Together with the electrons' part, the tensor at zero strain is:

```
 0.028  -0.062  -0.074
-0.033   0.052  -0.077
-0.003  -0.003   0.110
 0.003   0.029   0.002
 0.030  -0.005   0.000
-0.057  -0.031  -0.002
```

So r₃₃ is 0.052 from the electrons plus 0.057 from the ions, or 0.110 pm/V. The estimate for d gives an error under 0.001, an error of 0.0451 Å² in each atom's Raman slopes 0.021, the tests of the frequencies 0.000 and the error of ε∞ 0.000, which is 0.021 in quadrature. A slow field also strains the crystal, which adds a part that isn't included. The light's frequency is taken as zero.

The error bars are numerical, and rounded up. They leave out the functional's own error, which is usually the larger, and all effects of temperature.
